# A search for the whole electrode reaction for F3-1: Sr5Ti9Hg3PbO27

Its self-consistent runs, the preliminary ones and those for corrections included. Energies and band edges depend on the cutoff and k-points, and different programs and functionals share no zero
| Program | Functional | Cutoff (eV) | Cell | Å³/atom | k-points | Energy (eV) | Pressure (GPa) | Largest force (eV/Å) |
| --- | --- | --- | --- | --- | --- | --- | --- | --- |
| VASP | r2scan+rvv10 (spin) | 500 | Hg4O4 | 16.745 | 16 | −221.33204 |  | 0.0650 |
| VASP | r2scan+rvv10 | 600 | Hg4O4 | 16.084 | 10 | −221.40338 | 0.040 | 0.0021 |
| VASP | r2scan+rvv10 | 600 | Hg4O4 | 16.084 | 36 | −221.39152 | 0.082 | 0.0040 |
| VASP | r2scan+rvv10 (spin) | 500 | Ti4O8 | 10.222 | 16 | −146.40333 |  | 0.0331 |
| VASP | r2scan+rvv10 | 600 | Ti4O8 | 10.145 | 12 | −146.45188 | 0.024 | 0.0081 |
| VASP | r2scan+rvv10 | 600 | Ti4O8 | 10.145 | 39 | −146.45347 | 0.033 | 0.0082 |
| VASP | r2scan+rvv10 (spin) | 500 | Ti6Pb2O14 | 12.158 | 10 | −348.07839 |  | 0.0840 |
| VASP | r2scan+rvv10 | 600 | Ti6Pb2O14 | 12.046 | 6 | −348.16093 | 0.039 | 0.0186 |
| VASP | r2scan+rvv10 | 600 | Ti6Pb2O14 | 12.046 | 28 | −348.16298 | 0.028 | 0.0180 |
| VASP | r2scan+rvv10 (spin) | 500 | Sr2Ti2O6 | 11.924 | 12 | −138.81966 |  | 0.0113 |
| VASP | r2scan+rvv10 | 600 | Sr2Ti2O6 | 11.824 | 6 | −138.82497 | 0.016 | 0.0024 |
| VASP | r2scan+rvv10 | 600 | Sr2Ti2O6 | 11.824 | 27 | −138.84486 | −0.049 | 0.0079 |
| VASP | r2scan+rvv10 (spin) | 500 | Ti2O4 | 10.403 | 15 | −73.14892 |  | 0.0108 |
| VASP | r2scan+rvv10 | 600 | Ti2O4 | 10.331 | 12 | −73.17050 | 0.100 | 0.0048 |
| VASP | r2scan+rvv10 | 600 | Ti2O4 | 10.331 | 42 | −73.17343 | 0.074 | 0.0068 |
| VASP | r2scan+rvv10 (spin) | 500 | Li3Hg1 | 17.050 | 12 | −61.99606 |  | 0.0000 |
| VASP | r2scan+rvv10 | 600 | Li3Hg1 | 17.019 | 18 | −61.98620 | 0.031 | 0.0000 |
| VASP | r2scan+rvv10 | 600 | Li3Hg1 | 17.032 | 18 | −61.98630 | 0.006 | 0.0000 |
| VASP | r2scan+rvv10 | 600 | Li3Hg1 | 17.032 | 163 | −61.97760 | −0.168 | 0.0000 |
| VASP | r2scan+rvv10 (spin) | 500 | Sr1Hg1 | 31.216 | 10 | −69.44808 |  | 0.0000 |
| VASP | r2scan+rvv10 | 600 | Sr1Hg1 | 30.596 | 28 | −69.43379 | −0.022 | 0.0000 |
| VASP | r2scan+rvv10 (spin) | 500 | Sr1Hg1 | 30.596 | 40 | −69.41326 |  | 0.0000 |
| VASP | r2scan+rvv10 | 500 | Sr1Hg1 | 30.596 | 40 | −69.41326 |  | 0.0000 |
| VASP | r2scan+rvv10 | 600 | Sr1Hg1 | 30.596 | 85 | −69.42537 | −0.102 | 0.0000 |
| VASP | r2scan+rvv10 (spin) | 500 | Li2O1 | 7.961 | 16 | −19.90133 |  | 0.0000 |
| VASP | r2scan+rvv10 | 600 | Li2O1 | 7.968 | 10 | −19.90801 | 0.002 | 0.0000 |
| VASP | r2scan+rvv10 | 600 | Li2O1 | 7.968 | 35 | −19.90823 | 0.003 | 0.0000 |
| VASP | r2scan+rvv10 (spin) | 500 | Ti3O1 | 13.349 | 24 | −56.70770 |  | 0.0435 |
| VASP | r2scan+rvv10 (spin) | 600 | Ti3O1 | 13.280 | 33 | −56.73053 | 0.049 | 0.0224 |
| VASP | r2scan+rvv10 | 500 | Ti3O1 | 13.280 | 85 | −56.72059 |  | 0.1740 |
| VASP | r2scan+rvv10 (spin) | 500 | Ti3O1 | 13.280 | 85 | −56.72059 |  | 0.1728 |
| VASP | r2scan+rvv10 (spin) | 500 | Ti3O1 | 13.280 | 85 | −56.72059 |  | 0.1735 |
| VASP | r2scan+rvv10 (spin) | 600 | Ti3O1 | 13.280 | 354 | −56.75782 | −0.103 | 0.1322 |
| VASP | r2scan+rvv10 (spin) | 600 | Ti3O1 | 13.280 | 354 | −56.75782 | −0.093 | 0.1318 |
| VASP | r2scan+rvv10 (spin) | 500 | Sr3Pb1O1 | 27.576 | 6 | −128.42981 |  | 0.0000 |
| VASP | r2scan+rvv10 | 600 | Sr3Pb1O1 | 27.203 | 8 | −128.47862 | −0.022 | 0.0000 |
| VASP | r2scan+rvv10 | 600 | Sr3Pb1O1 | 27.203 | 28 | −128.50802 | −0.012 | 0.0000 |
| VASP | r2scan+rvv10 (spin) | 500 | Hg2Li4 | 17.205 | 18 | −115.52714 |  | 0.0634 |
| VASP | r2scan+rvv10 | 600 | Hg2Li4 | 17.057 | 22 | −115.54976 | −0.008 | 0.0171 |
| VASP | r2scan+rvv10 (spin) | 500 | Hg2Li4 | 17.057 | 50 | −115.52655 |  | 0.0077 |
| VASP | r2scan+rvv10 | 500 | Hg2Li4 | 17.057 | 50 | −115.52655 |  | 0.0080 |
| VASP | r2scan+rvv10 | 600 | Hg2Li4 | 17.057 | 92 | −115.57102 | −0.186 | 0.0318 |
| VASP | r2scan+rvv10 (spin) | 500 | Ti12O6 | 12.127 | 10 | −249.95368 |  | 0.3305 |
| VASP | r2scan+rvv10 | 600 | Ti12O6 | 11.984 | 12 | −250.18114 | 0.026 | 0.0116 |
| VASP | r2scan+rvv10 (spin) | 500 | Ti12O6 | 11.984 | 28 | −250.03801 |  | 0.0626 |
| VASP | r2scan+rvv10 | 500 | Ti12O6 | 11.984 | 28 | −250.03801 |  | 0.0619 |
| VASP | r2scan+rvv10 | 600 | Ti12O6 | 11.984 | 50 | −250.17151 | 0.028 | 0.0377 |
